# Powder patterns and thermal motion: NaCr3Cl8O, polymorph F3-1

DFT here is VASP in r²SCAN+rVV10.

The nominal charges in NaCr3Cl8O are Na +1, Cr +3, Cl -1 and O -2.

Conventional cell of polymorph F3-1 at 300 K, from DFT's static cell and the learned potential's expansion by zero-point and thermal motion together
| Space group | a (Å) | b | c | α (°) | β | γ |
| --- | --- | --- | --- | --- | --- | --- |
| P-1 | 5.876 | 8.128 | 12.477 | 81.3 | 87.8 | 68.7 |

Its highest X-ray peaks from 2θ = 3.1° to 70°, simulated for a wavelength of 1.5406 Å and lines 0.12° wide, each given by the reflection that adds the most at its top
| h k l | d (Å) | 2θ (°) | Peak's height (highest = 100) |
| --- | --- | --- | --- |
| 0 1 −1 | 6.022 | 14.70 | 100 |
| 0 1 2 | 5.146 | 17.22 | 22 |
| 1 1 4 | 2.794 | 32.01 | 35 |
| 2 2 −1 | 2.616 | 34.25 | 44 |
| −1 2 2 | 2.561 | 35.01 | 46 |
| 1 0 5 | 2.234 | 40.34 | 36 |

Mean square displacements in F3-1 at 300 K, in the learned potential (Å²)
| O | Na | Cl | Cr |
| --- | --- | --- | --- |
| 0.0141 | 0.0262 | 0.0160 | 0.0115 |

Limits and warnings
Texture, absorption, anomalous scattering and diffuse scattering are left out.
The peaks' angles have no error bar, since the learned potential's relaxed structure is too far from DFT's for their lines to be compared.
The neutron pattern is the nuclei's alone, with no magnetic lines.
For these phonons DFT's structure of F3-1 was relaxed afresh in the learned potential, which changed it by −0.5% in volume and up to 0.38 Å in an atom's place. Only the thermal motion and expansion come from the result, which can differ from the search's structure too.
With the force constants interpolated between the supercell's own wave vectors, F3-1 has imaginary modes down to 0.20i THz, which are left out of any sum that meets them. At q = (0, −1/5, 1/10) in the conventional cell's reciprocal axes, interpolation gives 0.20i THz, and a supercell that holds that wave vector gives 0.31 THz. So that mode is an artefact of the interpolation.
For Na in F3-1 56% of the rms force isn't harmonic at 600 K, so that element's motion is rough from there.
No separate long-range electric term is added to the phonons, so the splitting of longitudinal from transverse optical modes is missing at Γ and rough near it.
